# HSE06 in a strained film for S1: Sc5Sb2H21

Its self-consistent runs, the preliminary ones and those for corrections included. Energies and band edges depend on the cutoff and k-points, and different programs and functionals share no zero. A gap that is reported also takes in k-points off these meshes
| Program | Functional | Cutoff (eV) | Cell | Å³/atom | k-points | Energy (eV) | Band edges on its mesh (eV) | Pressure (GPa) | Largest force (eV/Å) |
| --- | --- | --- | --- | --- | --- | --- | --- | --- | --- |
| Our DFT code | r2scan+rvv10 | 500 | Sc10Sb4H42 | 11.086 | 38 | −48076.37053 | 4.4506 4.7131 | −0.085 | 0.0003 |
| Our DFT code | r2scan+rvv10 | 500 | Sc10Sb4H42 | 11.198 | 38 | −48076.34049 | 4.3607 4.6243 | −0.508 | 0.0011 |
| Our DFT code | r2scan+rvv10 | 500 | Sc10Sb4H42 | 11.198 | 38 | −48076.35665 | 4.3789 4.6441 | −0.357 | 0.0007 |
| Our DFT code | r2scan+rvv10 | 500 | Sc10Sb4H42 | 11.198 | 38 | −48076.36864 | 4.3558 4.6195 | −0.145 | 0.0012 |
| Our DFT code | r2scan+rvv10 | 500 | Sc10Sb4H42 | 11.086 | 38 | −48076.37050 | 4.4527 4.7126 | −0.092 | 0.0004 |
| Our DFT code | r2scan+rvv10 | 500 | Sc10Sb4H42 | 11.086 | 38 | −48076.36997 | 4.4503 4.7133 | −0.088 | 0.0003 |
| Our DFT code | r2scan+rvv10 | 500 | Sc10Sb4H42 | 11.086 | 38 | −48076.35809 | 4.4528 4.7129 | −0.073 | 0.0006 |
| Our DFT code | r2scan+rvv10 | 500 | Sc10Sb4H42 | 11.016 | 38 | −48076.36592 | 4.4979 4.7594 | 0.252 | 0.0008 |
| Our DFT code | r2scan+rvv10 | 500 | Sc10Sb4H42 | 11.157 | 38 | −48076.35577 | 4.4046 4.6680 | −0.411 | 0.0011 |
| Our DFT code | r2scan+rvv10 | 500 | Sc10Sb4H42 | 11.013 | 38 | −48076.36592 | 4.5007 4.7622 | 0.254 | 0.0007 |
| Our DFT code | r2scan+rvv10 | 500 | Sc10Sb4H42 | 11.160 | 38 | −48076.35578 | 4.4018 4.6653 | −0.413 | 0.0011 |
| Our DFT code | hse06 | 500 | Sc10Sb4H42 | 11.086 | 5 | −48002.77028 | 4.3084 5.5193 |  |  |
| Our DFT code | r2scan+rvv10 | 500 | Sc10Sb4H42 | 11.013 | 21 | −48076.38898 | 4.5001 5.0392 |  |  |
| Our DFT code | r2scan+rvv10 | 500 | Sc10Sb4H42 | 11.086 | 21 | −48076.38984 | 4.4497 4.9786 |  |  |
| Our DFT code | r2scan+rvv10 | 500 | Sc10Sb4H42 | 11.160 | 21 | −48076.37163 | 4.4008 4.9195 |  |  |
| Our DFT code | hse06 | 500 | Sc10Sb4H42 | 11.013 | 5 | −48002.78137 | 4.3497 5.5805 |  |  |
| Our DFT code | hse06 | 500 | Sc10Sb4H42 | 11.086 | 5 | −48002.77901 | 4.3020 5.5163 |  |  |
| Our DFT code | hse06 | 500 | Sc10Sb4H42 | 11.160 | 5 | −48002.75730 | 4.2558 5.4531 |  |  |
